# Optical properties: BaTi4Ge8, polymorph S4

BaTi4Ge8 is treated as an alloy, with no charges.

Optical properties of BaTi4Ge8 in polymorph S4
Structure: S4 (Amm2), 39 atoms
Method: independent electrons in r²SCAN+rVV10, with an assumed damping of 0.1 eV
Left out: excitons, local fields (not in the ±; a field response has them), transitions that need a phonon, spin–orbit coupling in the spectrum, bands over 16 eV up, off-diagonal parts between bands

VASP, squared plasma energy along x, y, z (eV²; no gap; filling smeared by 0.2 eV; no spin)
6×2×2: 0.000, 9.393, 0.502
7×2×2: 0.000, 12.248, 0.348
7×3×2: 5.022, 8.820, 0.367
mean: 1.674, 10.154, 0.406
used in its place: principal plasma energies from a separate interpolation of the bands in BoltzTraP2 (their errors aren't in the ± below), along their own axes: 0.648 eV along (0.00, 0.00, 1.00), 1.689 eV along (1.00, 0.00, 0.00) and 2.571 eV along (0.00, 1.00, 0.00)
no free electrons' plasma edge (ε₁ is already positive at 0.1 eV) along: x, z

Colour of reflected daylight (CIELAB)
L* 75, a* 0, b* -1

Values (of the mean spectrum of three close k-meshes; ± is their scatter, and at least the last digit; the count along a₃ wasn't varied)
Plasma energy of the free electrons, as a root mean square (eV): 1.82
Least principal plasma energy (eV): 0.65
Greatest principal plasma energy (eV): 2.57
Plasma edge along y, where ε₁ first rises through zero (eV): 0.44 ± 0.05
Reflectance at 193 nm (%): 59.1 ± 0.9
Reflectance at 450 nm (%): 49.3 ± 0.5
Reflectance at 589 nm (%): 47.8 ± 0.6
Reflectance at 1550 nm (%): 61.6 ± 0.6

Wall time and hardware
Rough PBE steps, only to start the orbitals (for the spectrum), in VASP at 600 eV, 39 atoms of S4 (Amm2), 20 k-points, 292 bands: 1492 s on 16 CPU cores (AMD EPYC)
r²SCAN+rVV10, self-consistent (for the spectrum), in VASP at 600 eV, 39 atoms of S4 (Amm2), 20 k-points, 292 bands: 3109 s on 16 CPU cores (AMD EPYC)
r²SCAN+rVV10, dielectric function at the held density (for the spectrum), in VASP at 600 eV, 39 atoms of S4 (Amm2), 14 k-points, 464 bands: 1850 s on 16 CPU cores (AMD EPYC)
r²SCAN+rVV10, dielectric function at the held density (for the spectrum; 2 runs of its k-mesh series together), in VASP at 600 eV, 39 atoms of S4 (Amm2), 16 k-points, 464 bands: 4036 s on 16 CPU cores (AMD EPYC)
